# A search for non-collinear orders for Mn7Re6: ThMn3Re2

Its self-consistent runs, the preliminary ones and those for corrections included. Energies and band edges depend on the cutoff and k-points, and different programs and functionals share no zero
| Program | Functional | Cutoff (eV) | Cell | Å³/atom | k-points | Energy (eV) | Pressure (GPa) | Largest force (eV/Å) |
| --- | --- | --- | --- | --- | --- | --- | --- | --- |
| Our DFT code | r2scan+rvv10 (spin) | 420 | Re6Mn7 | 12.537 | 34 | −92590.03925 | 2.244 | 0.3845 |
| Our DFT code | r2scan+rvv10 (spin) | 420 | Re6Mn7 | 12.537 | 16 | −92589.76246 | −0.357 | 0.0332 |
| Our DFT code | r2scan+rvv10 (spin) | 420 | Re6Mn7 | 12.537 | 16 | −92589.76245 | −0.360 | 0.0332 |
| Our DFT code | r2scan+rvv10 (spin) | 420 | Re6Mn7 | 12.537 | 16 | −92589.64413 | −0.806 | 0.6924 |
| Our DFT code | r2scan+rvv10 (spin) | 420 | Re6Mn7 | 12.537 | 34 | −92589.81534 | 1.399 | 0.4842 |
| Our DFT code | r2scan+rvv10 (spin) | 420 | Re12Mn14 | 12.537 | 14 | −185179.66193 | 0.080 | 0.1189 |
| Our DFT code | r2scan+rvv10 (spin) | 420 | Re12Mn14 | 12.537 | 14 | −185179.66190 | 0.080 | 0.1186 |
| Our DFT code | r2scan+rvv10 (spin) | 420 | Re12Mn14 | 12.537 | 23 | −185179.98785 | 2.461 | 0.7752 |
| Our DFT code | r2scan+rvv10 (spin) | 420 | Re12Mn14 | 12.537 | 20 | −185180.12481 | 2.836 | 0.8327 |
| Our DFT code | r2scan+rvv10 (spin) | 420 | Re12Mn14 | 12.537 | 20 | −185180.12481 | 2.822 | 0.8311 |
| Our DFT code | r2scan+rvv10 (spin) | 420 | Re12Mn14 | 12.537 | 20 | −185179.10009 | −0.350 | 0.7832 |
| Our DFT code | r2scan+rvv10 (spin) | 420 | Re12Mn14 | 12.537 | 23 | −185179.47405 | 1.070 | 0.7790 |
| Our DFT code | r2scan+rvv10 (non-collinear) | 420 | Re6Mn7 | 12.537 | 28 | −92590.30273 |  |  |
| Our DFT code | r2scan+rvv10 (spin) | 420 | Re6Mn7 | 12.537 | 34 | −92590.03923 | 2.247 | 0.3870 |
| Our DFT code | r2scan+rvv10 (non-collinear) | 420 | Re6Mn7 | 12.537 | 16 | −92590.30274 |  |  |
| Our DFT code | r2scan+rvv10 (non-collinear) | 420 | Re6Mn7 | 12.537 | 34 | −92590.27705 |  |  |
| Our DFT code | r2scan+rvv10 (spin) | 500 | Re6Mn7 | 12.537 | 78 | −92590.06113 | 2.171 | 0.4016 |
| Our DFT code | r2scan+rvv10 (spin) | 500 | Re12Mn14 | 12.713 | 39 | −185180.39351 | 0.012 | 0.0016 |
| Our DFT code | r2scan+rvv10 (spin) | 500 | Re12Mn14 | 12.713 | 46 | −185180.39689 | 0.007 | 0.0106 |
| Our DFT code | r2scan+rvv10 (non-collinear) | 500 | Re6Mn7 | 12.798 | 35 | −92590.39584 | −0.008 | 0.0103 |
| Our DFT code | r2scan+rvv10 (spin) | 500 | Re6Mn7 | 12.798 | 78 | −92590.06636 | −2.873 | 0.4273 |

Further known sources of error: an incomplete relaxation.
